# Excerpts of the DFT runs: Sr5Ti9Hg3PbO27

Calculated with VASP (r²SCAN+rVV10).

The nominal charges in Sr5Ti9Hg3PbO27 are Sr +2, Ti +4, Hg +2, Pb +2 and O -2.

VASP, the last line of OSZICAR for every state that had DFT:
polymorph F3, state F3-1, 45 atoms: 1 F= -.72227277E+03 E0= -.72227277E+03  d E =-.431341E-76
    E0 / atoms = -722.27277 / 45 = -16.05051 eV
polymorph F3, state F3-13, 45 atoms: 1 F= -.72223156E+03 E0= -.72223156E+03  d E =-.103950E-15
    E0 / atoms = -722.23156 / 45 = -16.04959 eV
polymorph F1, state F1-45, 45 atoms: 1 F= -.72222969E+03 E0= -.72222969E+03  d E =-.410077E-22
    E0 / atoms = -722.22969 / 45 = -16.04955 eV
polymorph F1, state F1-1, 45 atoms: 1 F= -.72222762E+03 E0= -.72222762E+03  d E =-.311561E-38
    E0 / atoms = -722.22762 / 45 = -16.04950 eV
polymorph F1, state F1-SQS, 45 atoms: 1 F= -.72219167E+03 E0= -.72219167E+03  d E =-.119780E-43
    E0 / atoms = -722.19167 / 45 = -16.04870 eV
polymorph F1, state F1-200, 45 atoms: 1 F= -.72218713E+03 E0= -.72218713E+03  d E =-.140732E-38
    E0 / atoms = -722.18713 / 45 = -16.04860 eV
polymorph F1, state F1-146, 45 atoms: 1 F= -.72217040E+03 E0= -.72217040E+03  d E =-.399989E-25
    E0 / atoms = -722.17040 / 45 = -16.04823 eV
polymorph F3, state F3-65, 45 atoms: 1 F= -.72212100E+03 E0= -.72212100E+03  d E =-.616589-137
    E0 / atoms = -722.12100 / 45 = -16.04713 eV
polymorph F2, state F2-1, 45 atoms: 1 F= -.72207205E+03 E0= -.72207205E+03  d E =-.321554E-23
    E0 / atoms = -722.07205 / 45 = -16.04605 eV
polymorph F2, state F2-3, 45 atoms: 1 F= -.72204765E+03 E0= -.72204765E+03  d E =-.809999E-13
    E0 / atoms = -722.04765 / 45 = -16.04550 eV
polymorph F3, state F3-134, 45 atoms: 1 F= -.72202794E+03 E0= -.72202794E+03  d E =-.667153-109
    E0 / atoms = -722.02794 / 45 = -16.04507 eV
polymorph F2, state F2-10, 45 atoms: 1 F= -.72190985E+03 E0= -.72190985E+03  d E =-.167576E-11
    E0 / atoms = -721.90985 / 45 = -16.04244 eV
polymorph F2, state F2-21, 45 atoms: 1 F= -.72175091E+03 E0= -.72175091E+03  d E =-.277598-121
    E0 / atoms = -721.75091 / 45 = -16.03891 eV
polymorph S795, state S795, 45 atoms: 1 F= -.72160530E+03 E0= -.72160530E+03  d E =-.613996E-54
    E0 / atoms = -721.60530 / 45 = -16.03567 eV
The same for the competing phases that are in no reaction up to 1200 K:
O3PbTi, 5 atoms: 1 F= -.10081015E+03 E0= -.10081015E+03  d E =-.321337-127
    E0 / atoms = -100.81015 / 5 = -20.16203 eV

VASP's OSZICAR for state F3-13:
       N       E                     dE             d eps       ncg     rms          rms(c)
DAV:   1    -0.722425240813E+03   -0.72243E+03   -0.11472E+01 14320   0.227E+01    0.208E+01
DAV:   2    -0.722262441757E+03    0.16280E+00   -0.13741E+00 14464   0.113E+01    0.130E+01
DAV:   3    -0.722282440536E+03   -0.19999E-01   -0.55488E-01 14816   0.660E+00    0.245E+00
DAV:   4    -0.722234217805E+03    0.48223E-01   -0.22858E-01 14616   0.383E+00    0.114E+00
DAV:   5    -0.722232574757E+03    0.16430E-02   -0.44963E-02 14976   0.126E+00    0.959E-01
DAV:   6    -0.722232514423E+03    0.60334E-04   -0.50373E-03 14888   0.434E-01    0.580E-01
DAV:   7    -0.722231584058E+03    0.93037E-03   -0.46436E-03 14472   0.372E-01    0.148E-01
DAV:   8    -0.722231546902E+03    0.37156E-04   -0.90322E-04 15048   0.219E-01    0.105E-01
DAV:   9    -0.722231552976E+03   -0.60745E-05   -0.20854E-04 11472   0.916E-02    0.515E-02
DAV:  10    -0.722231558686E+03   -0.57097E-05   -0.24702E-05  6688   0.471E-02
   1 F= -.72223156E+03 E0= -.72223156E+03  d E =-.103950E-15

VASP's OUTCAR for state F3-13, positions and forces, with the atoms in the order O O O O O O O O O O O O O O O O O O O O O O O O O O O Ti Ti Ti Ti Ti Ti Ti Ti Ti Sr Sr Sr Sr Sr Hg Hg Hg Pb:
 POSITION                                       TOTAL-FORCE (eV/Angst)
 -----------------------------------------------------------------------------------
      4.94115      4.69670      9.86427        -0.012099     -0.012270      0.001176
      3.09922      2.63843     10.29060        -0.006381      0.011218      0.004822
      4.70031      0.40815     10.94285         0.004543     -0.006140      0.006957
      6.98242      6.03835      6.88166        -0.012475      0.002242     -0.000320
      6.40145      3.41473      7.79743         0.004172      0.003685      0.006744
      4.35003      1.45750      8.27887        -0.001380     -0.001754      0.004271
      4.70852      6.49138      4.65055        -0.016419      0.000417      0.004347
      3.10206      4.23283      5.26151        -0.007240      0.002413      0.008712
      4.95221      2.16078      5.70605         0.004744     -0.006811      0.008835
      2.22454      1.67015      6.05986        -0.002261     -0.000405      0.006820
      3.22768      7.96041      6.44831        -0.001238      0.013132      0.003734
      4.37732      5.41208      7.27692         0.004613      0.005386      0.008871
      4.56912      2.99253      3.23380        -0.003513     -0.004831      0.007163
      3.35772      0.64485      3.84097         0.000552      0.003910      0.009355
      7.53675      6.53455      4.33566         0.003851      0.001406      0.007141
      1.84704      3.80905      0.56399        -0.000508     -0.007744      0.007847
      5.95604      1.52424      1.34088        -0.002965      0.008574      0.002776
      4.48198      7.45526      2.09913         0.001522      0.000935      0.006151
      7.23954      7.46875      1.78543         0.007599      0.010088      0.003593
      5.97648      5.18268      2.53846         0.004284      0.002897      0.009707
      1.82519      2.86405      3.31810         0.007115      0.002059      0.009922
      2.03100      0.38327     11.30143        -0.000369     -0.007882      0.005222
      3.33114      6.06583      0.03751        -0.001297      0.003400      0.003082
      4.55634      3.69403      0.61845         0.006041     -0.000461      0.013679
      1.42228      0.83104      8.75431         0.006498      0.007348      0.002176
      5.92216      7.13486      9.11408        -0.004322      0.015783      0.007559
      2.22487      5.20938      9.52817         0.011034     -0.012515      0.009532
      3.22937      6.20440      5.91678         0.009688     -0.007924     -0.013954
      6.05817      7.04106      3.31758        -0.004079     -0.010030     -0.016997
      3.30185      7.88484      0.72027        -0.007598     -0.006547     -0.021027
      6.01841      3.33091      2.04243        -0.004504      0.007084     -0.030696
      3.33191      4.38567     11.10808         0.004822      0.008363     -0.033717
      6.00016      5.35210      8.50494         0.014912      0.010383     -0.000405
      3.23149      0.72055      9.85919        -0.005092     -0.003621     -0.017545
      5.96832      1.61197      7.27423         0.005106     -0.001868     -0.004675
      3.36191      2.47830      4.70065         0.001776     -0.007284     -0.011041
      6.01497      4.37679      5.23701        -0.002672      0.000140      0.005591
      3.28274      5.16365      2.61453         0.001782     -0.000659     -0.002717
      0.58487      0.63632      3.98642        -0.001406     -0.006545     -0.004959
      3.27582      1.53562      1.38827         0.002386     -0.000508     -0.006114
      6.02501      2.52483     10.50398         0.003498     -0.001507     -0.005087
      3.25971      3.48063      7.88027        -0.003180     -0.004522      0.003249
      3.24007      7.10068      9.16220        -0.001510     -0.003984      0.002512
      5.97215      7.97840      6.55167         0.000610     -0.000959     -0.000204
      6.06030      6.05654      0.07209        -0.008642     -0.004092     -0.012091
 -----------------------------------------------------------------------------------
    total drift:                                0.001764      0.002451      0.013510
